# A search for the first reaction for S9: Rb3Er2Cl3O12

Its self-consistent runs, the preliminary ones and those for corrections included. Energies and band edges depend on the cutoff and k-points, and different programs and functionals share no zero
| Program | Functional | Cutoff (eV) | Cell | Å³/atom | k-points | Energy (eV) | Pressure (GPa) | Largest force (eV/Å) |
| --- | --- | --- | --- | --- | --- | --- | --- | --- |
| VASP | r2scan+rvv10 (spin) | 500 | Rb1Cl1 | 30.487 | 10 | −26.13066 |  | 0.0000 |
| VASP | r2scan+rvv10 | 600 | Rb1Cl1 | 29.433 | 8 | −26.13738 | 0.025 | 0.0000 |
| VASP | r2scan+rvv10 | 600 | Rb1Cl1 | 29.433 | 28 | −26.13756 | 0.069 | 0.0000 |
| VASP | r2scan+rvv10 (spin) | 500 | Rb4Cl4O16 | 16.936 | 6 | −197.04025 |  | 0.1955 |
| VASP | r2scan+rvv10 | 600 | Rb4Cl4O16 | 15.937 | 6 | −197.30579 | −0.002 | 0.0262 |
| VASP | r2scan+rvv10 | 600 | Rb4Cl4O16 | 15.937 | 18 | −197.30600 | −0.077 | 0.0265 |
| VASP | r2scan+rvv10 (spin) | 500 | O8 | 12.975 | 12 | −45.84282 |  | 0.6843 |
| VASP | r2scan+rvv10 (spin) | 600 | O8 | 16.454 | 12 | −46.56325 | 0.070 | 0.0352 |
| VASP | r2scan+rvv10 (spin) | 600 | O8 | 16.393 | 9 | −46.56359 | 0.007 | 0.0042 |
| VASP | r2scan+rvv10 | 500 | O8 | 16.393 | 9 | −40.87265 |  | 0.2181 |
| VASP | r2scan+rvv10 (spin) | 500 | O8 | 16.393 | 9 | −46.54343 |  | 0.1065 |
| VASP | r2scan+rvv10 (spin) | 500 | O8 | 16.393 | 9 | −46.54144 |  | 0.0978 |
| VASP | r2scan+rvv10 (spin) | 500 | O16 | 16.393 | 9 | −93.06973 |  | 0.0946 |
| VASP | r2scan+rvv10 (spin) | 500 | O16 | 16.393 | 10 | −93.08538 |  | 0.0902 |
| VASP | r2scan+rvv10 (spin) | 600 | O8 | 16.393 | 26 | −46.56325 | −0.108 | 0.0045 |
| VASP | r2scan+rvv10 (spin) | 500 | O8 | 12.975 | 24 | −45.84319 |  | 0.6848 |
| VASP | r2scan+rvv10 (spin) | 500 | O8 | 12.975 | 24 | −46.15198 |  | 0.6853 |
| VASP | r2scan+rvv10 (spin) | 500 | O16 | 12.975 | 22 | −92.15458 |  | 0.7489 |
| VASP | r2scan+rvv10 (spin) | 500 | Rb1Cl1 | 36.084 | 8 | −26.12473 |  | 0.0000 |
| VASP | r2scan+rvv10 | 600 | Rb1Cl1 | 35.163 | 8 | −26.12952 | 0.007 | 0.0000 |
| VASP | r2scan+rvv10 | 600 | Rb1Cl1 | 35.163 | 20 | −26.12961 | 0.046 | 0.0000 |
| VASP | r2scan+rvv10 (spin) | 500 | Ca10F5 | 28.522 | 6 | −161.09037 |  | 0.1513 |
| VASP | r2scan+rvv10 (spin) | 600 | Ca10F5 | 28.142 | 13 | −161.16103 | 0.006 | 0.0232 |
| VASP | r2scan+rvv10 | 500 | Ca10F5 | 28.142 | 21 | −160.84776 |  | 0.0876 |
| VASP | r2scan+rvv10 (spin) | 500 | Ca10F5 | 28.142 | 21 | −161.13149 |  | 0.0377 |
| VASP | r2scan+rvv10 (spin) | 600 | Ca10F5 | 28.142 | 36 | −161.15325 | −0.013 | 0.0398 |
| VASP | r2scan+rvv10 (spin) | 500 | Ca2F6 | 11.819 | 18 | −65.28829 |  | 0.0969 |
| VASP | r2scan+rvv10 (spin) | 600 | Ca2F6 | 11.754 | 32 | −65.27925 | −0.020 | 0.0066 |
| VASP | r2scan+rvv10 | 500 | Ca2F6 | 11.754 | 48 | −65.31796 |  | 0.0132 |
| VASP | r2scan+rvv10 (spin) | 500 | Ca2F6 | 11.754 | 48 | −65.28390 |  | 0.0110 |
| VASP | r2scan+rvv10 (spin) | 500 | Ca2F6 | 11.754 | 48 | −65.28541 |  | 0.0081 |
| VASP | r2scan+rvv10 (spin) | 500 | Ca2F6 | 11.754 | 48 | −65.31796 |  | 0.0141 |
| VASP | r2scan+rvv10 (spin) | 500 | Ca4F12 | 11.754 | 42 | −130.63603 |  | 0.0121 |
| VASP | r2scan+rvv10 (spin) | 500 | Ca2F6 | 11.754 | 53 | −65.28646 |  | 0.0108 |
| VASP | r2scan+rvv10 (spin) | 500 | Ca4F12 | 11.754 | 28 | −130.64431 |  | 0.0169 |
| VASP | r2scan+rvv10 | 600 | Ca2F6 | 11.754 | 138 | −65.28955 | −0.598 | 0.0094 |
| VASP | r2scan+rvv10 (spin) | 500 | Ca1F2 | 13.533 | 10 | −30.16720 |  | 0.0000 |
| VASP | r2scan+rvv10 | 600 | Ca1F2 | 13.219 | 8 | −30.17696 | 0.033 | 0.0000 |
| VASP | r2scan+rvv10 | 600 | Ca1F2 | 13.219 | 29 | −30.17706 | 0.017 | 0.0000 |
| VASP | r2scan+rvv10 (spin) | 500 | Ca4F8 | 12.305 | 12 | −120.42224 |  | 0.0464 |
| VASP | r2scan+rvv10 | 600 | Ca4F8 | 12.062 | 10 | −120.42164 | −0.067 | 0.0078 |
| VASP | r2scan+rvv10 | 600 | Ca4F8 | 12.062 | 36 | −120.42181 | −0.007 | 0.0057 |
| VASP | r2scan+rvv10 (spin) | 500 | Ca2F4 | 15.940 | 12 | −59.77253 |  | 0.0643 |
| VASP | r2scan+rvv10 | 600 | Ca2F4 | 15.615 | 9 | −59.76114 | 0.026 | 0.0021 |
| VASP | r2scan+rvv10 | 600 | Ca2F4 | 15.615 | 33 | −59.76117 | 0.016 | 0.0021 |
| VASP | r2scan+rvv10 (spin) | 500 | F12Cl2Ca7 | 13.589 | 6 | −212.65438 |  | 0.0735 |
| VASP | r2scan+rvv10 | 600 | F12Cl2Ca7 | 13.338 | 6 | −212.67027 | 0.005 | 0.0024 |
| VASP | r2scan+rvv10 | 600 | F12Cl2Ca7 | 13.338 | 20 | −212.67174 | 0.019 | 0.0026 |
| VASP | r2scan+rvv10 (spin) | 500 | Rb1Ca1F3 | 17.588 | 8 | −54.77067 |  | 0.0000 |
| VASP | r2scan+rvv10 | 600 | Rb1Ca1F3 | 17.333 | 6 | −54.78184 | −0.008 | 0.0000 |
| VASP | r2scan+rvv10 | 600 | Rb1Ca1F3 | 17.333 | 19 | −54.78236 | −0.062 | 0.0000 |
| VASP | r2scan+rvv10 (spin) | 500 | Ca8O2F12 | 14.468 | 7 | −228.35957 |  | 0.0721 |
| VASP | r2scan+rvv10 | 600 | Ca8O2F12 | 14.191 | 5 | −228.41102 | 0.002 | 0.0064 |
| VASP | r2scan+rvv10 | 600 | Ca8O2F12 | 14.191 | 15 | −228.41119 | 0.011 | 0.0059 |
| VASP | r2scan+rvv10 (spin, 4f in the core) | 500 | Er2O2F2 | 12.764 | 10 | −110.36957 |  | 0.1203 |
| VASP | r2scan+rvv10 (4f in the core) | 600 | Er2O2F2 | 12.483 | 8 | −110.38164 | 0.150 | 0.0249 |
| VASP | r2scan+rvv10 (4f in the core) | 600 | Er2O2F2 | 12.483 | 35 | −110.38214 | 0.157 | 0.0246 |
